# Thermal expansion and heat capacity: K4TlSb6AuO18, polymorph S28

The nominal charges in K4TlSb6AuO18 are K +1, Tl +1, Sb +5, Au +1 and O -2.

Thermal expansion and heat capacity of polymorph S28, from harmonic phonons in the learned potential
| At 300 K | Value | Error bar | The bar covers |
| --- | --- | --- | --- |
| Volume expansion, first order (10⁻⁶/K) | 27.3 | ±2.1 | supercell, mesh and strain; the two theories |
| Volume expansion, quasi-harmonic over volume (10⁻⁶/K) | 29.4 | ±2.1 | the two theories; the fit's range |
| Grüneisen parameter, αBV/Cv | 1.06 | ±0.08 | supercell, mesh and strain; the two theories |
| Cp (J/(K mol of atoms)) | 19.09 | ±0.03 | supercell, mesh and strain; the expansion's bar |
| Vibrational entropy (J/(K mol of atoms)) | 21.62 | ±0.01 | supercell, mesh and strain |
| Static bulk modulus (GPa) | 79.6 | ±0.1 | supercell, mesh and strain |
| Bulk modulus, quasi-harmonic over volume (GPa) | 73.5 | ±0.8 | the fit's range |
| Cp (J/(g K)) | 0.363 | ±0.001 | supercell, mesh and strain; the expansion's bar |
| Debye temperature of the hot limit, from the mean square frequency (K) | 782 | not calculated | nothing |

Linear expansion of S28 at 300 K, to first order (10⁻⁶/K)
| Run | Along a | Along b | Along c | Least principal value | Middle | Greatest |
| --- | --- | --- | --- | --- | --- | --- |
| Main | 6.1 | 6.3 | 14.7 | 5.5 | 6.4 | 15.4 |
| Repeated with other settings | 5.9 | 6.3 | 14.9 | 5.4 | 6.3 | 15.7 |

Against temperature
| T (K) | Volume expansion, first order (10⁻⁶/K) | Volume expansion, quasi-harmonic over volume (10⁻⁶/K) | Cp, first order (J/(g K)) | Bulk modulus, quasi-harmonic over volume (GPa) |
| --- | --- | --- | --- | --- |
| 100 | 15.9 | 16.6 | 0.166 | 76.8 |
| 200 | 23.4 | 24.6 | 0.288 | 75.2 |
| 300 | 27.3 | 29.4 | 0.363 | 73.5 |
| 400 | 29.4 | 32.4 | 0.406 | 71.6 |
| 600 | 31.4 | 36.4 | 0.446 | 67.8 |
| 900 | 32.4 | 41.2 | 0.471 | 61.8 |

Sources of the error bar on the first-order volume expansion of S28, added in quadrature
| Source | Arithmetic | Change (10⁻⁶/K) |
| --- | --- | --- |
| supercell, mesh and strain | 27.36 − 27.33 | 0.03 |
| the two theories | 29.41 − 27.33 | 2.08 |

Limits and warnings
No bar covers anharmonicity beyond the quasi-harmonic level or the functional's error.
With the force constants interpolated between the supercell's own wave vectors, S28 has imaginary modes down to 0.54i THz, which are left out of any sum that meets them. At q = (0, 0, 1/2) in the conventional cell's reciprocal axes, interpolation gives 0.54i THz, and a supercell that holds that wave vector gives 0.62 THz. So that mode is an artefact of the interpolation. False softness tends to overstate the atoms' thermal motion, and makes other values that hang on the lowest modes less sure.
For Tl in S28 54% of the rms force isn't harmonic at 600 K, so that element's motion is rough from there.
No separate long-range electric term is added to the phonons, so the splitting of longitudinal from transverse optical modes is missing at Γ and rough near it.
Values above room temperature assume that the phase survives.

Wall time and hardware
The relaxation and the phonons at rest, under strain and at each volume, with their tests, in the learned potential, for S28 (60 atoms in the cell): 262 s on one H100 and 20 CPU cores, both shared with up to five other calculations.
